# A search for the first reaction for S1: Ce3Tl2Zn2O9

Its self-consistent runs, the preliminary ones and those for corrections included. Energies and band edges depend on the program, functional, cutoff and k-points
| Program | Functional | Cutoff (eV) | Cell | Å³/atom | k-points | Energy (eV) | Pressure (GPa) | Largest force (eV/Å) |
| --- | --- | --- | --- | --- | --- | --- | --- | --- |
| VASP | r2scan+rvv10 (spin) | 500 | Ce1O2 | 13.376 | 10 | −53.44395 |  | 0.0000 |
| VASP | r2scan+rvv10 | 600 | Ce1O2 | 13.320 | 8 | −53.45050 | −0.011 | 0.0000 |
| VASP | r2scan+rvv10 | 600 | Ce1O2 | 13.320 | 29 | −53.45073 | −0.040 | 0.0000 |
| VASP | r2scan+rvv10 (spin) | 500 | Tl4O2 | 23.968 | 8 | −226.03587 |  | 0.0510 |
| VASP | r2scan+rvv10 | 600 | Tl4O2 | 22.494 | 8 | −226.08005 | −0.036 | 0.0065 |
| VASP | r2scan+rvv10 | 600 | Tl4O2 | 22.494 | 21 | −226.05243 | 0.112 | 0.0413 |
| VASP | r2scan+rvv10 (spin) | 500 | Zn2O2 | 11.788 | 21 | −35.15906 |  | 0.0176 |
| VASP | r2scan+rvv10 | 600 | Zn2O2 | 11.757 | 10 | −35.15202 | −0.087 | 0.0009 |
| VASP | r2scan+rvv10 | 600 | Zn2O2 | 11.757 | 48 | −35.15797 | −0.015 | 0.0007 |
| VASP | r2scan+rvv10 (spin) | 500 | Sr4Ti3O10 | 12.629 | 6 | −239.85817 |  | 0.1209 |
| VASP | r2scan+rvv10 | 600 | Sr4Ti3O10 | 12.515 | 6 | −239.90950 | 0.061 | 0.0112 |
| VASP | r2scan+rvv10 | 600 | Sr4Ti3O10 | 12.515 | 21 | −239.91452 | 0.050 | 0.0128 |
| VASP | r2scan+rvv10 (spin) | 500 | Sr3Ti6O15 | 12.207 | 9 | −317.57093 |  | 0.1119 |
| VASP | r2scan+rvv10 | 600 | Sr3Ti6O15 | 12.085 | 6 | −317.65972 | 0.056 | 0.0210 |
| VASP | r2scan+rvv10 | 600 | Sr3Ti6O15 | 12.085 | 29 | −317.66155 | 0.043 | 0.0216 |
| VASP | r2scan+rvv10 (spin) | 500 | Sr2Ti2O6 | 11.924 | 12 | −138.81966 |  | 0.0113 |
| VASP | r2scan+rvv10 | 600 | Sr2Ti2O6 | 11.824 | 6 | −138.82497 | 0.016 | 0.0024 |
| VASP | r2scan+rvv10 | 600 | Sr2Ti2O6 | 11.824 | 27 | −138.84486 | −0.047 | 0.0079 |
| VASP | r2scan+rvv10 (spin) | 500 | Sr1Ti1O3 | 11.953 | 10 | −69.40312 |  | 0.0000 |
| VASP | r2scan+rvv10 | 600 | Sr1Ti1O3 | 11.838 | 8 | −69.41025 | 0.042 | 0.0000 |
| VASP | r2scan+rvv10 | 600 | Sr1Ti1O3 | 11.838 | 28 | −69.42068 | −0.004 | 0.0000 |
| VASP | r2scan+rvv10 (spin) | 500 | Sr4Ti4O12 | 11.917 | 10 | −277.63414 |  | 0.0083 |
| VASP | r2scan+rvv10 | 600 | Sr4Ti4O12 | 11.824 | 8 | −277.65443 | 0.029 | 0.0086 |
| VASP | r2scan+rvv10 | 600 | Sr4Ti4O12 | 11.824 | 26 | −277.68853 | −0.005 | 0.0086 |
| VASP | r2scan+rvv10 (spin) | 500 | Ti4Tl8O12 | 19.579 | 8 | −599.87734 |  | 0.0993 |
| VASP | r2scan+rvv10 | 600 | Ti4Tl8O12 | 18.657 | 5 | −600.05488 | −0.028 | 0.0243 |
| VASP | r2scan+rvv10 | 600 | Ti4Tl8O12 | 18.657 | 16 | −600.05073 | 0.004 | 0.0256 |
